# Local structure and the atoms' vibrations: Na3Hg2HN6O19, polymorph S4

The nominal charges in Na3Hg2HN6O19 are Na +1, Hg +2, H +1, N +5 and O -2.

Local structure and the atoms' vibrations of polymorph S4: near contacts, from the learned potential's harmonic phonons
| Pair | Contacts in the primitive cell | Mean length (Å) | Static variance (Å²) | Thermal σ² at 20 K (Å²) | At 300 K | Range of lengths (Å) | Range of σ² at 300 K |
| --- | --- | --- | --- | --- | --- | --- | --- |
| H–O | 2 | 0.989 | 0.0000 | 0.0054 | 0.0055 | 0.989 to 0.989 | 0.0055 to 0.0055 |
| Na–H | 2 | 2.701 | 0.0000 | 0.0230 | 0.0353 | 2.701 to 2.701 | 0.0353 to 0.0353 |
| Hg–H | 4 | 2.486 | 0.0052 | 0.0135 | 0.0162 | 2.414 to 2.558 | 0.0138 to 0.0186 |
| N–O | 36 | 1.251 | 0.0004 | 0.0017 | 0.0018 | 1.212 to 1.308 | 0.0015 to 0.0021 |
| Na–N | 32 | 3.193 | 0.0496 | 0.0071 | 0.0227 | 2.842 to 3.558 | 0.0131 to 0.0327 |
| Na–O | 46 | 2.495 | 0.0219 | 0.0086 | 0.0270 | 2.334 to 2.933 | 0.0137 to 0.0580 |
| Hg–O | 24 | 2.431 | 0.0477 | 0.0049 | 0.0173 | 2.065 to 2.734 | 0.0034 to 0.0355 |

The atoms' vibrations in S4, where β is the reduced partition function ratio for a nominal isotope one unit heavier than the element's mean mass
| Element | Kinetic energy at 300 K (meV) | Mean force constant (N/m) | 1000 ln β per mass unit at 300 K | At 600 K |
| --- | --- | --- | --- | --- |
| H | 163.54 | 249 | 2403.32 | 939.81 |
| N | 95.51 | 962 | 146.24 | 48.14 |
| O | 60.84 | 385 | 50.19 | 15.44 |
| Na | 41.19 | 45 | 3.89 | 0.99 |
| Hg | 39.72 | 159 | 0.18 | 0.05 |

Limits and warnings
The motion is harmonic, so the peaks are symmetric. These values have no error bar of their own. In a shaken cell the potential's harmonic forces are 0.99 times r²SCAN+rVV10's, and σ² goes as the inverse square root of that ratio when cold and as its inverse when hot.
With the force constants interpolated between the supercell's own wave vectors, S4 has imaginary modes down to 0.22i THz, which are left out of any sum that meets them. At q = (0, 0, 1/5) in the conventional cell's reciprocal axes, interpolation gives 0.22i THz, and a supercell that holds that wave vector gives 0.29 THz. So that mode is an artefact of the interpolation.
In S4 58% of the rms force at 600 K isn't harmonic, so its values at that temperature and above are rough.
For H in S4 51% of the rms force isn't harmonic at 100 K, so that element's motion is rough from there.
No separate long-range electric term is added to the phonons, so the splitting of longitudinal from transverse optical modes is missing at Γ and rough near it.
A shell ends at the widest gap in its distances that begins within 1.35 times the shortest. For loose contacts a small change of structure can move that end far, so their counts and means can't be compared between polymorphs. The Na–H contacts stop at 2.701 Å, and the next is at 3.881 Å. The Hg–H contacts stop at 2.558 Å, and the next is at 5.504 Å.
Neutrons are strongly absorbed by natural Hg, and that absorption is left out.
Hydrogen's ln β is rough, since it is first order in a mass that doubles.

Wall time and hardware
The phonons, the pair distributions and the neutron spectra together, in the learned potential, for S4 (62 atoms in the cell): 56 s on one H100 and 20 CPU cores, both shared with up to five other calculations.
